# Phonons of Pa2O5 in DFT: LiPa2Cr6CuO24

Calculated with VASP (r²SCAN+rVV10) and phonopy.

## The displacements

| Run | Atom | Displacement (Å) | Energy above the undisplaced cell (meV) | Restoring force over displacement (eV/Å²) | Electronic steps |
| --- | --- | --- | --- | --- | --- |
| 1 | Pa 1 | 0.0142 −0.0041 0.0135 | 4.94 | 25.023 | 12 |
| 2 | O 27 | 0.0142 −0.0041 0.0135 | 2.30 | 10.815 | 12 |
| 3 | O 40 | 0.0142 −0.0041 0.0135 | 2.35 | 10.714 | 12 |
| 4 | O 66 | 0.0142 −0.0041 0.0135 | 2.17 | 9.813 | 12 |
| 5 | Pa 1 | −0.0142 0.0041 −0.0135 | 5.31 | 25.020 | 12 |
| 6 | O 40 | −0.0142 0.0041 −0.0135 | 2.18 | 10.669 | 12 |
| 7 | O 66 | −0.0142 0.0041 −0.0135 | 1.97 | 9.642 | 12 |
| 8 | O 27 | −0.0142 0.0041 −0.0135 | 2.29 | 10.824 | 12 |

## The run that the report quotes

```
DAV:   6    -0.272399670710E+04   -0.14727E-02   -0.73574E-02  1520   0.869E-01    0.713E-01
DAV:   7    -0.272399410175E+04    0.26053E-02   -0.25661E-02  1928   0.404E-01    0.204E-01
DAV:   8    -0.272399422918E+04   -0.12743E-03   -0.37248E-03  1856   0.151E-01    0.246E-01
DAV:   9    -0.272399424118E+04   -0.12000E-04   -0.97505E-04  1952   0.675E-02    0.172E-01
DAV:  10    -0.272399426858E+04   -0.27399E-04   -0.75050E-05  1752   0.185E-02    0.112E-01
DAV:  11    -0.272399428817E+04   -0.19587E-04   -0.92609E-05  1688   0.272E-02    0.156E-02
DAV:  12    -0.272399428971E+04   -0.15482E-05   -0.13550E-05  1144   0.109E-02
   1 F= -.27239943E+04 E0= -.27239943E+04  d E =-.382744E-33
```

```
  FREE ENERGIE OF THE ION-ELECTRON SYSTEM (eV)
  ---------------------------------------------------
  free  energy   TOTEN  =     -2723.99428971 eV

  energy  without entropy=    -2723.99428971  energy(sigma->0) =    -2723.99428971
 POSITION                                       TOTAL-FORCE (eV/Angst)
 -----------------------------------------------------------------------------------
     -1.92999    -10.02853      0.00000         0.000630     -0.000389      0.021065
      3.85998     -8.91425      7.33358        -0.002238     -0.002435     -0.024148
      1.92999     -5.57141      7.33358        -0.019052      0.005310     -0.089229
      1.92999    -10.02853      0.00000         0.002371     -0.005635      0.012852
     -0.00000     -6.68569      0.00000         0.001498     -0.000025      0.003151
      5.78998     -5.57141      7.33358         0.003240      0.002177     -0.027663
      5.78998    -10.02853      0.00000        -0.004250     -0.003257     -0.007179
      3.85998     -6.68569      0.00000        -0.000000     -0.000274      0.001623
      1.92999     -3.34285      0.00000         0.002135      0.000938      0.006515
      0.00000     -0.00000      0.00000         0.000623     -0.000392      0.014206
      1.92999    -12.25710      7.33358        -0.002053     -0.000600      0.002378
      0.00000     -8.91425      7.33358         0.000684      0.007061      0.004868
     -1.92999     -5.57141      7.33358         0.009209     -0.000235      0.025368
      3.85998    -13.37138      4.39741        -0.031933      0.009034     -0.024607
      1.92999    -10.02854      4.39741        -0.004222      0.002007     -0.014972
     -0.00000     -6.68569      4.39741         0.011842      0.003339      0.003220
     -1.92999     -3.34285      4.39741         0.017215     -0.004953      0.006932
      5.78998    -10.02854      4.39741        -0.000071      0.012127     -0.005878
      3.85998     -6.68569      4.39741        -0.011813      0.005899     -0.002840
      1.92999     -3.34285      4.39741         0.001322     -0.009462      0.000013
      1.92999     -7.79997     -2.93617         0.003645     -0.000793     -0.004237
      7.71997     -6.68569      4.39741        -0.000822     -0.001065     -0.006429
      5.78998     -3.34285      4.39741        -0.013568     -0.003864     -0.011112
     -0.00000    -13.37138      4.39741        -0.000674      0.000778     -0.018793
     -1.92999    -10.02854      4.39741         0.002841     -0.000510     -0.004670
     -3.85998     -6.68569      4.39741         0.006972     -0.006887      0.002374
      3.85998     -8.91425      2.93617        -0.006316     -0.004303      0.001204
      1.92999     -5.57141      2.93617         0.002563     -0.000320      0.018245
     -0.00000     -2.22856      2.93617         0.009634      0.001625      0.011827
      7.71997     -8.91425      2.93617         0.000455      0.002138      0.007130
      5.78998     -5.57141      2.93617        -0.003387      0.001588      0.005217
      3.85998     -2.22856      2.93617         0.009363      0.007362     -0.000361
     -1.92999    -12.25710      2.93617         0.008027     -0.003161      0.005927
     -3.85998     -8.91425      2.93617         0.001149     -0.005040      0.008955
      1.92999     -7.79997     10.26975        -0.038368     -0.006888     -0.014919
      1.92999    -12.25710      2.93617        -0.027496      0.004432     -0.033576
     -0.00000     -8.91425      2.93617         0.005360     -0.002551      0.008280
     -1.92999     -5.57141      2.93617         0.013044     -0.007777      0.016141
      5.78998    -12.25710      2.93617        -0.013362      0.024674     -0.007753
      3.85998    -11.14282      1.70255        -0.040369      0.014971     -0.039778
      1.92999     -7.79997      1.70255         0.002405     -0.005985     -0.006133
      0.00000     -4.45713      1.70255         0.015415     -0.004928     -0.006733
      7.71997    -11.14282      1.70255         0.007372      0.014554     -0.010915
      5.78998     -7.79997      1.70255        -0.005493      0.001082     -0.007051
      3.85998     -4.45713      1.70255         0.002156      0.002571     -0.006452
      1.92999     -1.11428      1.70255         0.013477      0.002493     -0.006413
     -3.85998    -11.14282      1.70255         0.001270     -0.000043     -0.005820
      1.92999    -10.02854      9.03613        -0.015117     -0.006553     -0.010007
      0.00000     -6.68569      9.03613        -0.041404      0.010033     -0.049873
      0.00000    -11.14282      1.70255         0.012104     -0.009659     -0.006134
     -1.92999     -7.79997      1.70255         0.010174     -0.005934     -0.006384
      3.85998     -6.68569      9.03613        -0.026573      0.004562     -0.011008
      3.85998    -11.14281      5.63103        -0.012028      0.015171      0.009470
      1.92999     -7.79997      5.63103        -0.005695      0.024411      0.014173
     -0.00000     -4.45712      5.63103         0.024122     -0.012069      0.018218
      0.00000     -8.91425     -1.70255         0.013749      0.003739      0.008852
      5.78998     -7.79997      5.63103        -0.001785      0.002015      0.005190
      3.85998     -4.45712      5.63103        -0.025186     -0.010102      0.013794
      3.85998     -8.91425     -1.70255         0.001136     -0.002777      0.007227
      1.92999     -5.57141     -1.70255         0.004206     -0.000805      0.007231
      7.71997     -4.45712      5.63103        -0.000201     -0.008510      0.007135
      1.92999    -14.48566      5.63103        -0.021067     -0.002663      0.009968
      0.00000    -11.14281      5.63103        -0.001978      0.003563      0.006758
     -1.92999     -7.79997      5.63103         0.008216     -0.000357      0.009089
     -3.85998     -4.45712      5.63103         0.015816     -0.011541      0.015021
      1.91580     -5.56731      9.40704         0.318555     -0.090975      0.393255
      1.92999    -10.02853      2.08695        -0.020880      0.048130      0.021312
      0.00000     -6.68569      2.08695        -0.017899      0.007188      0.004613
     -1.92999     -3.34284      2.08695        -0.088508     -0.008452      0.024867
      5.78998    -10.02853      2.08695         0.038097     -0.032165      0.045248
      3.85998     -6.68569      2.08695         0.006985     -0.002122      0.010300
      1.92999     -3.34284      2.08695        -0.014552     -0.001089      0.003626
      1.92999     -7.79997     -5.24663        -0.015063     -0.001337      0.004019
      7.71997     -6.68569      2.08695         0.006013      0.002202      0.012553
     -0.00000     -8.91425      9.42053         0.033161     -0.053163      0.044723
      0.00000    -13.37138      2.08695        -0.082000      0.013138      0.023881
     -1.92999    -10.02853      2.08695        -0.014793      0.009586      0.002083
      3.85998     -8.91425      9.42053        -0.015046      0.071199      0.021781
      3.85998     -8.91425      5.24663         0.021158     -0.020577      0.002586
      1.92999     -5.57141      5.24663         0.004554     -0.001190     -0.148163
      1.92999    -10.02854     -2.08695        -0.019508      0.015255     -0.033871
     -0.00000     -6.68569     -2.08695        -0.006155     -0.004383     -0.017252
      5.78998     -5.57141      5.24663         0.019847     -0.003090      0.000445
      3.85998     -2.22856      5.24663         0.015439      0.011315     -0.006314
      3.85998     -6.68569     -2.08695        -0.007117      0.003521     -0.014550
     -3.85998     -8.91425      5.24663        -0.009099      0.007273     -0.021901
      1.92999     -7.79997     12.58021         0.014072      0.049518     -0.065612
      1.92999    -12.25710      5.24663         0.053171     -0.026027      0.005720
      0.00000     -8.91425      5.24663        -0.011529     -0.008776     -0.023580
     -1.92999     -5.57141      5.24663        -0.036990      0.009404     -0.046801
      5.78998    -12.25710      5.24663        -0.040831     -0.031294     -0.091514
 -----------------------------------------------------------------------------------
    total drift:                               -0.000111      0.000022      0.000092
```

## Frequencies at the wave vectors that the supercell holds, in THz

(0.077, 0.308, 0.462): 2.25 2.69 3.08 3.78 4.91 5.06 5.83 6.20 7.13 8.16 8.70 10.17 10.66 11.08 12.52 13.69 14.62 14.92 15.30 19.10 22.09

(−0.462, 0.154, 0.231): 2.77 3.49 3.61 4.01 4.93 5.11 5.60 6.24 7.36 7.90 8.39 9.67 10.53 10.71 12.85 13.24 13.96 14.67 15.39 19.06 21.46

Further known sources of error: the phonons' missing dipole–dipole term.
